# Thermal expansion and heat capacity: PtPb3Cl10, polymorph S13

The nominal charges in PtPb3Cl10 are Pt +4, Pb +2 and Cl -1.

Thermal expansion and heat capacity of polymorph S13, from harmonic phonons in the learned potential
| At 300 K | Value | Error bar | The bar covers |
| --- | --- | --- | --- |
| Volume expansion, first order (10⁻⁶/K) | 65.4 | ±0.4 | the two theories |
| Volume expansion, quasi-harmonic over volume (10⁻⁶/K) | 65.0 | ±0.6 | the two theories; the fit's range |
| Grüneisen parameter, αBV/Cv | 0.89 | ±0.01 | the two theories |
| Cp (J/(K mol of atoms)) | 24.05 | ±0.01 | the expansion's bar |
| Vibrational entropy (J/(K mol of atoms)) | 40.23 | not calculated | nothing |
| Static bulk modulus (GPa) | 21.1 | not calculated | nothing |
| Bulk modulus, quasi-harmonic over volume (GPa) | 18.5 | ±0.1 | the fit's range |
| Cp (J/(g K)) | 0.288 | ±0.001 | the expansion's bar |
| Debye temperature of the hot limit, from the mean square frequency (K) | 337 | not calculated | nothing |

Linear expansion of S13 at 300 K, to first order (10⁻⁶/K)
| Run | Along a | Along b | Along c | Least principal value | Middle | Greatest |
| --- | --- | --- | --- | --- | --- | --- |
| Main | 20.0 | 43.0 | 28.8 | −16.7 | 16.6 | 65.5 |

Against temperature
| T (K) | Volume expansion, first order (10⁻⁶/K) | Volume expansion, quasi-harmonic over volume (10⁻⁶/K) | Cp, first order (J/(g K)) | Bulk modulus, quasi-harmonic over volume (GPa) |
| --- | --- | --- | --- | --- |
| 100 | 53.6 | 49.8 | 0.203 | 20.1 |
| 200 | 62.9 | 60.7 | 0.267 | 19.3 |
| 300 | 65.4 | 65.0 | 0.288 | 18.5 |
| 400 | 66.3 | 67.9 | 0.297 | 17.6 |

Sources of the error bar on the first-order volume expansion of S13, added in quadrature
| Source | Arithmetic | Change (10⁻⁶/K) |
| --- | --- | --- |
| the two theories | 65.00 − 65.38 | −0.38 |

Limits and warnings
No bar covers anharmonicity beyond the quasi-harmonic level or the functional's error.
A repeat of S13 in a supercell of 112 atoms had 0.65% of its interpolated modes imaginary beyond 0.3i THz, so it gives no value, and the results are sensitive to those settings.
With the force constants interpolated between the supercell's own wave vectors, S13 has imaginary modes down to 0.28i THz, which are left out of any sum that meets them. At q = (1/8, −3/8, 1/4) in the conventional cell's reciprocal axes, interpolation gives 0.28i THz, and a supercell that holds that wave vector gives 0.46 THz. So that mode is an artefact of the interpolation.
In S13 43% of the rms force at 600 K isn't harmonic, so its values at that temperature and above are rough.
For Pb in S13 52% of the rms force isn't harmonic at 300 K, so that element's motion is rough from there.
No separate long-range electric term is added to the phonons, so the splitting of longitudinal from transverse optical modes is missing at Γ and rough near it.
Values above room temperature assume that the phase survives.

Wall time and hardware
The relaxation and the phonons at rest, under strain and at each volume, with their tests, in the learned potential, for S13 (28 atoms in the cell): 11 s on one H100 and 20 CPU cores, both shared with up to five other calculations.


